# Charges and bonding: Se4Si3Cl4, polymorph S6

Calculated with VASP (r²SCAN+rVV10, r²SCAN and HSE06).

The nominal charges in Se4Si3Cl4 are Se +4, Si -4 and Cl -1.

Charges and bonding of Se4Si3Cl4 in polymorph S6
Structure: S6 (P-1), 22 atoms
Method: Bader basins of the density in r²SCAN with rVV10, by critic2

Bader charges (e) and basin volumes (Å³), as each element's mean (± is the change with lighter settings and to HSE06, and at least 0.01)
Si: +2.37 ± 0.02, nominal charge -4, volume 7.5, sites from +2.10 to +2.90
Se: -1.04 ± 0.01, nominal charge +4, volume 36.5
Cl: -0.73 ± 0.01, nominal charge -1, volume 34.6
Nominal charges are assumed with the formula, for every polymorph alike, and need not be this structure's oxidation states

Hirshfeld charges (e), as each element's mean
Si +0.23, Se -0.11, Cl -0.07

Least density on the line between neighbours (e/Å³), as a mean, with their mean distance and the ELF there
Si–Cl: 0.77 at 2.02 Å, ELF 0.85
Si–Se: 0.63 at 2.28 Å, ELF 0.89
Only the outer shell of Si counts in this ELF, which raises it beside that element even where a bond is ionic. A high value there doesn't show covalent bonding.

Range of the smooth density's electrostatic energy at the nuclei, among each element's sites (eV; not core levels: no exchange, correlation or one-centre terms)
Si 1.11, Se 0.04, Cl 0.04

Wall time and hardware
Rough PBE steps, only to start the orbitals (for the charges), in VASP at 600 eV, 22 atoms of S6 (P-1), 14 k-points, 84 bands: 141 s on 16 CPU cores (Intel(R) Xeon(R) Processor)
r²SCAN+rVV10, self-consistent (for the charges), in VASP at 600 eV, 22 atoms of S6 (P-1), 14 k-points, 84 bands: 247 s on 16 CPU cores (Intel(R) Xeon(R) Processor)
r²SCAN+rVV10, ELF of converged orbitals (for the charges), in VASP at 600 eV, 22 atoms of S6 (P-1), 14 k-points, 84 bands: 9 s on 16 CPU cores (Intel(R) Xeon(R) Processor)
Rough PBE steps, only to start the orbitals (for the charges' error bars), in VASP at 500 eV, 22 atoms of S6 (P-1), 4 k-points, 84 bands: 20 s on 16 CPU cores (Intel(R) Xeon(R) Processor @ 2.80GHz)
r²SCAN, self-consistent (for the charges' error bars), in VASP at 500 eV, 22 atoms of S6 (P-1), 4 k-points, 84 bands: 43 s on 16 CPU cores (Intel(R) Xeon(R) Processor @ 2.80GHz)
HSE06, self-consistent from converged r²SCAN orbitals (for the charges' error bars), in VASP at 500 eV, 22 atoms of S6 (P-1), 4 k-points, 84 bands: 174 s on 16 CPU cores (Intel(R) Xeon(R) Processor @ 2.80GHz)
Bader basins in critic2, 22 atoms of S6 (P-1), grid 90×120×192: 9.9 s with 16 CPU threads (Intel(R) Xeon(R) Processor)
Hirshfeld charges in critic2, 22 atoms of S6 (P-1), grid 90×120×192: 15.4 s with 16 CPU threads (Intel(R) Xeon(R) Processor)
